# A shear to the peak of the stress for F1-1: Lu6GeAu

Its self-consistent runs, the preliminary ones and those for corrections included. Energies and band edges depend on the cutoff and k-points, and different programs and functionals share no zero
| Program | Functional | Cutoff (eV) | Cell | Å³/atom | k-points | Energy (eV) | Pressure (GPa) | Largest force (eV/Å) |
| --- | --- | --- | --- | --- | --- | --- | --- | --- |
| Our DFT code | r2scan+rvv10 | 500 | Lu24Au4Ge4 | 25.456 | 16 | −423646.01067 | −0.003 | 0.0066 |
| Our DFT code | r2scan+rvv10 | 500 | Lu24Au4Ge4 | 25.456 | 30 | −423646.00811 | −0.001 | 0.0124 |
| Our DFT code | r2scan+rvv10 | 500 | Lu24Au4Ge4 | 25.456 | 32 | −423645.99956 | −0.019 | 0.0021 |
| Our DFT code | r2scan+rvv10 | 500 | Lu24Au4Ge4 | 25.711 | 32 | −423645.97012 | −0.623 | 0.0011 |
| Our DFT code | r2scan+rvv10 | 500 | Lu24Au4Ge4 | 25.711 | 32 | −423645.97254 | −0.667 | 0.0007 |
| Our DFT code | r2scan+rvv10 | 500 | Lu24Au4Ge4 | 25.711 | 32 | −423645.96196 | −0.614 | 0.0005 |
| Our DFT code | r2scan+rvv10 | 500 | Lu24Au4Ge4 | 25.447 | 32 | −423646.00033 | −0.001 | 0.0006 |
| Our DFT code | r2scan+rvv10 | 500 | Lu24Au4Ge4 | 25.417 | 32 | −423645.87801 | −0.024 | 0.0006 |
| Our DFT code | r2scan+rvv10 | 500 | Lu24Au4Ge4 | 25.407 | 32 | −423645.87802 | 0.005 | 0.0014 |
| Our DFT code | r2scan+rvv10 | 500 | Lu24Au4Ge4 | 25.354 | 32 | −423645.51761 | −0.117 | 0.0006 |
| Our DFT code | r2scan+rvv10 | 500 | Lu24Au4Ge4 | 25.315 | 32 | −423645.51962 | −0.044 | 0.0006 |
| Our DFT code | r2scan+rvv10 | 500 | Lu24Au4Ge4 | 25.294 | 32 | −423645.51982 | −0.001 | 0.0019 |
| Our DFT code | r2scan+rvv10 | 500 | Lu24Au4Ge4 | 25.180 | 32 | −423644.99262 | −0.082 | 0.0008 |
| Our DFT code | r2scan+rvv10 | 500 | Lu24Au4Ge4 | 25.136 | 32 | −423644.99218 | −0.008 | 0.0014 |
| Our DFT code | r2scan+rvv10 | 500 | Lu24Au4Ge4 | 24.976 | 32 | −423644.28520 | −0.202 | 0.0014 |
| Our DFT code | r2scan+rvv10 | 500 | Lu24Au4Ge4 | 24.893 | 32 | −423644.28027 | −0.021 | 0.0016 |
| Our DFT code | r2scan+rvv10 | 500 | Lu24Au4Ge4 | 24.881 | 32 | −423644.27813 | −0.001 | 0.0011 |
| Our DFT code | r2scan+rvv10 | 500 | Lu24Au4Ge4 | 24.626 | 32 | −423643.33819 | 0.123 | 0.0066 |
| Our DFT code | r2scan+rvv10 | 500 | Lu24Au4Ge4 | 24.734 | 32 | −423643.35240 | −0.064 | 0.0059 |
| Our DFT code | r2scan+rvv10 | 500 | Lu24Au4Ge4 | 24.703 | 32 | −423643.34229 | 0.015 | 0.0052 |
| Our DFT code | r2scan+rvv10 | 500 | Lu24Au4Ge4 | 24.525 | 32 | −423642.24914 | 0.295 | 0.0067 |
| Our DFT code | r2scan+rvv10 | 500 | Lu24Au4Ge4 | 24.664 | 32 | −423642.26603 | 0.010 | 0.0108 |
| Our DFT code | r2scan+rvv10 | 500 | Lu24Au4Ge4 | 24.672 | 32 | −423642.26086 | 0.002 | 0.0028 |
| Our DFT code | r2scan+rvv10 | 500 | Lu24Au4Ge4 | 24.640 | 32 | −423641.20366 | 0.399 | 0.0043 |
| Our DFT code | r2scan+rvv10 | 500 | Lu24Au4Ge4 | 24.896 | 32 | −423642.26337 | 0.540 | 0.0039 |
| Our DFT code | r2scan+rvv10 | 500 | Lu24Au4Ge4 | 25.228 | 32 | −423642.65637 | 0.231 | 0.0086 |
| Our DFT code | r2scan+rvv10 | 500 | Lu24Au4Ge4 | 25.515 | 32 | −423642.75383 | −0.523 | 0.0097 |
| Our DFT code | r2scan+rvv10 | 500 | Lu24Au4Ge4 | 25.335 | 32 | −423642.79097 | −0.075 | 0.0053 |
| Our DFT code | r2scan+rvv10 | 500 | Lu24Au4Ge4 | 25.260 | 32 | −423642.80287 | 0.180 | 0.0100 |
| Our DFT code | r2scan+rvv10 | 500 | Lu24Au4Ge4 | 25.311 | 32 | −423642.80184 | 0.097 | 0.0089 |
| Our DFT code | r2scan+rvv10 | 500 | Lu24Au4Ge4 | 25.355 | 32 | −423642.80053 | 0.008 | 0.0070 |
| Our DFT code | r2scan+rvv10 | 500 | Lu24Au4Ge4 | 25.357 | 32 | −423642.80115 | −0.002 | 0.0064 |
| Our DFT code | r2scan+rvv10 | 500 | Lu24Au4Ge4 | 25.357 | 32 | −423642.80098 | 0.000 | 0.0057 |
| Our DFT code | r2scan+rvv10 | 500 | Lu24Au4Ge4 | 24.688 | 32 | −423642.81465 | −0.038 | 0.0080 |
| Our DFT code | r2scan+rvv10 | 500 | Lu24Au4Ge4 | 24.670 | 32 | −423642.81560 | 0.012 | 0.0082 |
| Our DFT code | r2scan+rvv10 | 500 | Lu24Au4Ge4 | 24.674 | 32 | −423642.81556 | 0.000 | 0.0071 |
| Our DFT code | r2scan+rvv10 | 500 | Lu24Au4Ge4 | 24.656 | 32 | −423641.70517 | 0.146 | 0.0074 |
| Our DFT code | r2scan+rvv10 | 500 | Lu24Au4Ge4 | 24.759 | 32 | −423641.68637 | −0.030 | 0.0057 |
| Our DFT code | r2scan+rvv10 | 500 | Lu24Au4Ge4 | 24.820 | 32 | −423642.55965 | 0.164 | 0.0043 |
| Our DFT code | r2scan+rvv10 | 500 | Lu24Au4Ge4 | 24.933 | 32 | −423642.89758 | 0.102 | 0.0057 |
| Our DFT code | r2scan+rvv10 | 500 | Lu24Au4Ge4 | 24.958 | 32 | −423643.06412 | 0.079 | 0.0052 |
| Our DFT code | r2scan+rvv10 | 500 | Lu24Au4Ge4 | 24.971 | 32 | −423643.07061 | 0.026 | 0.0046 |
| Our DFT code | r2scan+rvv10 | 500 | Lu24Au4Ge4 | 24.976 | 32 | −423643.07304 | 0.007 | 0.0054 |
| Our DFT code | r2scan+rvv10 | 500 | Lu24Au4Ge4 | 24.979 | 32 | −423643.07306 | 0.000 | 0.0048 |
| Our DFT code | r2scan+rvv10 | 500 | Lu24Au4Ge4 | 24.673 | 32 | −423642.54042 | −0.013 | 0.0076 |
| Our DFT code | r2scan+rvv10 | 500 | Lu24Au4Ge4 | 24.668 | 32 | −423642.54074 | −0.001 | 0.0070 |
| Our DFT code | r2scan+rvv10 | 500 | Lu24Au4Ge4 | 24.671 | 32 | −423641.98025 | 0.041 | 0.0044 |
| Our DFT code | r2scan+rvv10 | 500 | Lu24Au4Ge4 | 24.700 | 32 | −423641.97139 | 0.007 | 0.0037 |
| Our DFT code | r2scan+rvv10 | 500 | Lu24Au4Ge4 | 24.775 | 32 | −423641.91947 | −0.101 | 0.0037 |
| Our DFT code | r2scan+rvv10 | 500 | Lu24Au4Ge4 | 24.724 | 32 | −423641.94675 | −0.013 | 0.0046 |
